# Thermal conductivity of the lattice: Dy3V3Pb2F32, polymorph F3

The DFT runs are in VASP (r²SCAN+rVV10).

The nominal charges in Dy3V3Pb2F32 are Dy +3, V +5, Pb +4 and F -1.

Thermal conductivity of the lattice of polymorph F3, from three-phonon and isotope scattering in the learned potential (phono3py, relaxation times, with the terms between branches)
Polymorph F3's values are those of ordering F3-1 (P1, 40 atoms) alone. It stands for 100% of the weight at 300 K, which is its own and that of any other orderings that weren't calculated and are assigned to it. It is periodic, so disorder among the sites isn't included.
| T (K) | Mean over directions (W/(m K)) | Share from coherence between branches |
| --- | --- | --- |
| 100 | 1.07 | 12% |
| 200 | 0.729 | 38% |
| 300 | 0.676 | 54% |
| 600 | 0.660 | 75% |
| 900 | 0.671 | 84% |

At 300 K, in W/(m K)
| Mean | Error bar | Along a | Along b | Along c | Mean with 30 nm grains |
| --- | --- | --- | --- | --- | --- |
| 0.68 | ±0.14 | 0.698 | 0.692 | 0.552 | 0.615 |

Sources of the error bar of F3, added in quadrature
| Source | Arithmetic | Change (W/(m K)) |
| --- | --- | --- |
| Mesh, carried on to an endless one | (0.676 − 0.625)/(∛(120/48) − 1) | 0.143 |
| Range of the constants | 0.624 − 0.625 | −0.001 |
| The potential against DFT, in the particle part | 0.307 × (0.99²/1.01^3.5 − 1) | −0.016 |
| The potential against DFT, in the coherence | 0.368 × (1/√1.01 − 1) | −0.002 |

Diffusivity κ/C and effusivity √(κC) of F3, from the mean conductivity and the harmonic heat capacity
| T (K) | κ (W/(m K)) | C (MJ/(m³ K)) | Diffusivity (mm²/s) | Effusivity (W √s/(m² K)) |
| --- | --- | --- | --- | --- |
| 100 | 1.07 | 1.29 | 0.829 | 1170 |
| 300 | 0.676 | 2.54 | 0.266 | 1310 |
| 600 | 0.660 | 2.92 | 0.226 | 1390 |

The modes of F3 at 300 K, with medians weighted by the heat carried as particles
| Median frequency (THz) | Speed (km/s) | Lifetime (ps) | Mean free path (nm) |
| --- | --- | --- | --- |
| 0.9 | 1.67 | 3.2 | 6.0 |

Anharmonicity of F3
| T (K) | Width ÷ frequency, capped at 100%, mean by heat capacity | Heat capacity in overdamped modes | Anharmonic share of the rms force |
| --- | --- | --- | --- |
| 100 | 1.5% | 0.0% | 20% |
| 300 | 4.4% | 0.0% | 30% |
| 600 | 8.5% | 0.0% | 44% |

The potential's forces over r²SCAN+rVV10's, in a shaken cell of F3
| Part | Ratio | Rms miss |
| --- | --- | --- |
| Harmonic | 1.01 | 5% |
| Anharmonic | 0.99 | 6% |

Limits and warnings
The bar is the mean's alone, and covers the mesh and the range of the third-order constants, and the potential's difference from DFT. It doesn't cover the harmonic supercell's size, four-phonon scattering, the shift of frequencies with temperature or defects, which may matter more.
The formula for the coherence counts beating within one layer, chain or molecular unit as flow, even where no force joins that unit to the next. So it can overstate the conductivity across weak bonds, and with it the mean, which the bar doesn't cover.
With the force constants interpolated between the supercell's own wave vectors, F3 has imaginary modes down to 0.12i THz, which are left out of any sum that meets them. At q = (−1/14, 1/14, 1/7) in the conventional cell's reciprocal axes, interpolation gives 0.12i THz, and a supercell that holds that wave vector gives 0.26 THz. So that mode is an artefact of the interpolation.
In F3 44% of the rms force at 600 K isn't harmonic, so its values at that temperature and above are rough.
No separate long-range electric term is added to the phonons, so the splitting of longitudinal from transverse optical modes is missing at Γ and rough near it.
The values are for a perfect crystal, and assume that the phase survives at each temperature.

Wall time and hardware
The test of anharmonicity, the third-order constants and phono3py's three runs, in the learned potential, for F3 (40 atoms in the cell): 1,415 s on one H100 and 20 CPU cores, both shared with up to five other calculations.
Three self-consistent points with forces in r²SCAN+rVV10 (VASP, without symmetry), for F3 (40 atoms in the cell): 17 min on 60 CPU cores.


